# Excerpts of the magnetic runs: NaCr3Cl8O (part 1 of 3)

The nominal charges in NaCr3Cl8O are Na +1, Cr +3, Cl -1 and O -2.

Starting structure, polymorph F2 (state F2-5), as r²SCAN+rVV10 relaxed it
atoms  volume (Å³ an atom)
52     20.608

Our DFT code, linear response in r²SCAN+U, polymorph F2, in a first state, with U in = Cr 4.0 eV, cell repeated 1×1×1
Crystal: 52 atoms, lattice volume = 1071.614 Å³
Cr (atom 40 and its equivalents): n₀ = 4.3399, χ₀ = -0.2751 eV⁻¹, χ = -0.1398 eV⁻¹, U = 3.514 eV
Cr (atom 41 and its equivalents): n₀ = 4.3842, χ₀ = -0.2898 eV⁻¹, χ = -0.1428 eV⁻¹, U = 3.554 eV
Cr (atom 43 and its equivalents): n₀ = 4.3880, χ₀ = -0.2886 eV⁻¹, χ = -0.1426 eV⁻¹, U = 3.546 eV
Cr (atom 46 and its equivalents): n₀ = 4.3398, χ₀ = -0.2741 eV⁻¹, χ = -0.1395 eV⁻¹, U = 3.519 eV
Cr (atom 47 and its equivalents): n₀ = 4.3365, χ₀ = -0.2748 eV⁻¹, χ = -0.1398 eV⁻¹, U = 3.515 eV
Cr (atom 49 and its equivalents): n₀ = 4.3364, χ₀ = -0.2738 eV⁻¹, χ = -0.1394 eV⁻¹, U = 3.518 eV

Our DFT code, linear response in r²SCAN+U, polymorph F2, in the lowest state of the search below, with U in = Cr 3.53 eV, cell repeated 1×1×1
Crystal: 52 atoms, lattice volume = 1071.614 Å³
Cr (atom 40 and its equivalents): n₀ = 4.3542, χ₀ = -0.2797 eV⁻¹, χ = -0.1412 eV⁻¹, U = 3.504 eV
Cr (atom 41 and its equivalents): n₀ = 4.3969, χ₀ = -0.2941 eV⁻¹, χ = -0.1441 eV⁻¹, U = 3.538 eV
Cr (atom 43 and its equivalents): n₀ = 4.4009, χ₀ = -0.2930 eV⁻¹, χ = -0.1440 eV⁻¹, U = 3.531 eV
Cr (atom 46 and its equivalents): n₀ = 4.3540, χ₀ = -0.2787 eV⁻¹, χ = -0.1409 eV⁻¹, U = 3.509 eV
Cr (atom 47 and its equivalents): n₀ = 4.3508, χ₀ = -0.2794 eV⁻¹, χ = -0.1411 eV⁻¹, U = 3.505 eV
Cr (atom 49 and its equivalents): n₀ = 4.3504, χ₀ = -0.2784 eV⁻¹, χ = -0.1408 eV⁻¹, U = 3.508 eV

U by element, polymorph F2. The U used comes from the state before the last search, as the mean over that element's sites, and the last column is how far it moves when recalculated in that search's lowest state
element  U used (eV)  from             change (eV)
Cr       3.53         linear response  -0.01

Occupation-matrix control in r²SCAN+U, polymorph F2, Cr with 3 electrons: 12 of 12 starts converged, and the lowest 10 end within 1 meV an ion of each other
above lowest (eV an ion)  gap (eV)  moments (μB)
0.0000                    1.49      Cr |m| 2.39 to 2.81

Our DFT code, U-ramping in r²SCAN+U, polymorph F2 (some columns)
ramp step   1: up U = 0.0000 eV  F+E_penalty+E_count = -83569.55574094 eV  (n_scf = 21, accepted)
ramp step   2: up U = 0.2500 eV  F+E_penalty+E_count = -83567.82014719 eV  (n_scf = 12, accepted)
ramp step   3: up U = 0.5000 eV  F+E_penalty+E_count = -83566.09580888 eV  (n_scf = 12, accepted)
ramp step   4: up U = 1.0000 eV  F+E_penalty+E_count = -83562.68030793 eV  (n_scf = 13, accepted)
ramp step   5: up U = 1.5000 eV  F+E_penalty+E_count = -83559.30824669 eV  (n_scf = 14, accepted)
ramp step   6: up U = 2.2500 eV  F+E_penalty+E_count = -83554.33002023 eV  (n_scf = 15, accepted)
ramp step   7: up U = 3.0000 eV  F+E_penalty+E_count = -83549.44610586 eV  (n_scf = 15, accepted)
ramp step   8: up U = 3.5300 eV  F+E_penalty+E_count = -83546.05105901 eV  (n_scf = 15, accepted)

The routes to the ground state at that U, polymorph F2. Each is named for its start, which the run is free to leave. The fillings tried have the nominal charge's count of electrons, or one within an electron of it. Where none of them beat the state that the search began with, an element's lowest filling is that state's
route                          E (eV)        gap (eV)  moments (μB)
lowest of all                  -83546.05106  1.492     Cr |m| 2.39 to 2.81
each element's lowest filling  -83546.05106  1.494     Cr |m| 2.39 to 2.81
Our code's search              -83546.05106  1.493     Cr |m| 2.39 to 2.81
U-ramping                      -83546.05106  1.492     Cr |m| 2.39 to 2.81

Unlike fillings after relaxation of the cell and atoms in r²SCAN+U+D4, polymorph F2. The spin orders are calculated on filling 1
state      atoms  volume (Å³ an atom)  space group  E (eV)        gap (eV)  moments (μB)
filling 1  52     21.217               P-1          -83550.9083   1.405     Cr |m| 2.43 to 2.85
filling 2  52     21.023               P-1          -83536.34302  1.926     Cr |m| 0.77 to 0.97

The same in HSE06+D4, polymorph F2
state      E (eV)        gap (eV)  moments (μB)
filling 1  -83378.87061  2.625     Cr |m| 2.38 to 2.77
filling 2  -83366.2471   2.814     Cr |m| 0.76 to 0.93

The primitive cell to which the supercells and wavevectors below refer, and its spins, polymorph F2
a =   8.6599  -0.0044   0.0146  (Å; length 8.660)
b =   3.5582  11.0052   0.0058  (Å; length 11.566)
c =   1.5383   1.4408  11.5770  (Å; length 11.767)
element  fractional position   moment (μB)
Cr       0.8294 0.2750 0.6020  +2.43
Cr       0.3424 0.4415 0.2761  +2.85
Cr       0.1711 0.7254 0.3977  +2.43
Cr       0.1707 0.3841 0.0498  +2.85
Cr       0.6579 0.5589 0.7237  +2.85
Cr       0.8296 0.6165 0.9499  +2.85
Cr       0.3150 0.7768 0.6014  +2.43
Cr       0.8354 0.9425 0.2675  +2.43
Cr       0.6855 0.2236 0.3983  +2.43
Cr       0.6791 0.8947 0.0682  +2.44
Cr       0.1652 0.0579 0.7322  +2.43
Cr       0.3213 0.1058 0.9315  +2.44

Collinear spin orders in r²SCAN+U, polymorph F2: the lowest 14 of 25, each against parallel spins in its own supercell (rows of the matrix on the primitive cell)
supercell    spins         above parallel (meV a primitive cell)  gap (eV)
100/010/001  uuuuduuuuuuu  37.703                                 1.41
100/010/001  uududddduduu  63.418                                 1.53
100/010/001  uuududududdd  72.593                                 1.43
100/010/001  uddduuduuudd  74.386                                 1.53
100/010/001  uuduuddduduu  78.750                                 1.51
100/010/001  ududddududdd  89.394                                 1.43
100/010/001  uddduuuddduu  119.865                                1.52
100/010/001  udduudduuudd  126.836                                1.52
100/010/001  uddduuuududd  130.812                                1.53
100/010/001  ududddduduuu  133.529                                1.43
100/010/001  uuuuuudddddd  143.726                                1.42
100/010/001  uduuduududdd  145.181                                1.43
100/010/001  uudddudduuud  147.928                                1.65
100/010/001  uddduuudduud  152.492                                1.92

The order that is called the lowest from here on, polymorph F2
uuuuuuuuuuuu in 100/010/001

Heisenberg fit, E = −Σ J s·s′ over pairs of unit spins within 7.0 Å, polymorph F2: 25 orders, rms energy 160.455 meV, rms miss of an order that is left out 4.436 meV
pair   distance (Å)  pairs a cell  J (meV)  error (meV)
Cr–Cr  3.06–3.06     4             15.213   0.237
Cr–Cr  3.46–3.56     9             6.091    0.164
Cr–Cr  3.60–3.69     5             4.071    0.229
Cr–Cr  5.73–5.82     10            0.405    0.140
Cr–Cr  5.86–5.93     10            0.306    0.124
Cr–Cr  5.98–6.05     14            0.224    0.165
Cr–Cr  6.09–6.15     14            0.110    0.155
Cr–Cr  6.64–6.74     15            0.015    0.128
Cr–Cr  6.77–6.87     17            -0.174   0.105
Cr–Cr  6.89–6.97     8             -0.100   0.154

Our DFT code, HSE06, polymorph F2, the lowest order, run in supercell 100/010/001
Crystal: 52 atoms, lattice volume = 1103.271 Å³
Magnetization: 36.0000 μB (244.0000 up, 208.0000 down)
Absolute magnetization: 39.8626 μB (∫|ρ↑−ρ↓|, with the PAW one-centre terms)
E sigma→0 (E₀):  -83368.285385 eV

Our DFT code, HSE06, polymorph F2, a rival (uuuuduuuuuuu in 100/010/001), run in supercell 100/010/001
Crystal: 52 atoms, lattice volume = 1103.271 Å³
Magnetization: 30.0000 μB (241.0000 up, 211.0000 down)
Absolute magnetization: 39.8006 μB (∫|ρ↑−ρ↓|, with the PAW one-centre terms)
E sigma→0 (E₀):  -83368.264419 eV

That rival above the lowest order, polymorph F2. It is the closest among the orders that fit one supercell with the lowest, kept their moments before the hybrid and differ from it in the fitted pairs' alignments. The hybrid's difference is rounded to a hundredth of a meV
functional  meV a primitive cell
r²SCAN+U    37.703
HSE06       20.970

Classical Monte Carlo on the fitted couplings, without anisotropy, polymorph F2. The order parameter m is the root of the spins' share in their strongest wavevector, and the other columns are the largest cell's. χ is from the net moment's mean square with nothing subtracted, so in a cell with a net moment it grows with the cell
T (K)  m, 384 spins  m, 1152 spins  m, 3456 spins  C (k_B a spin)  χ (μB/T a spin)  net moment / saturation  wavevector
11.1   0.899         0.887          0.880          0.85            356              0.880                    0 0 0
14.8   0.856         0.844          0.833          1.15            240              0.833                    0 0 0
19.6   0.809         0.785          0.775          1.16            156              0.775                    0 0 0
24.3   0.746         0.727          0.709          1.04            106              0.708                    0 0 0
32.2   0.628         0.593          0.559          1.42            49.5             0.557                    0 0 0
42.7   0.395         0.276          0.176          1.32            2.4              0.135                    0 0 0
52.8   0.314         0.202          0.128          0.87            0.339            0.055                    0.125 0.167 0.833
70.1   0.296         0.183          0.111          0.57            0.116            0.036                    0 0 0.167
86.7   0.292         0.177          0.106          0.43            0.066            0.031                    0.375 0.333 0.5

Peaks in that Monte Carlo, polymorph F2
spins  peak of m's variance (K)  maximum of smoothed C (K)  its height (k_B a spin)
384    38.12                     39.8                       1.76
1152   37.57                     37.1                       1.61
3456   36.93                     34.5                       1.59
peak of m's variance for 8 sets of couplings drawn from the fit's errors, each cooled through half as many temperatures, 384 spins (K): 25.79, 31.2, 37.52, 37.68, 39.32, 41.85, 40.69, 8.02
their standard deviation (K): 11.33
m at the lowest temperature (2 K), from the smallest cell to the largest: 0.982, 0.981, 0.980
the largest cell's strongest wavevector at the 44 temperatures below the peak: 0 0 0 at 44
its highest m there: 0.980

The lowest order after its own relaxation in r²SCAN+U+D4, polymorph F2
state         atoms  volume (Å³ an atom)  space group  E (eV)       gap (eV)  moments (μB)
lowest order  52     21.217               P-1          -83550.9083  1.405     Cr |m| 2.43 to 2.85


Our DFT code, the lowest of the runs with spin–orbit coupling, polymorph F2. Fully relativistic potentials give this energy a zero of its own.
  R²SCAN+U gives a shell that isn't half full too little orbital moment, in an f shell by several times, so its orbital and total
  moments here are unreliable
Magnetization: |M| = 35.9905 μB,  M = (+14.8389, +24.9351, -21.2923) μB
E sigma→0 (E₀):  -83522.538768 eV
--- Hubbard shell moments (per corrected site; Tr N in electrons; μ in μ_B) ---
  shell 0 (Cr): Tr N=4.3326  μ_S=(+1.2392, +2.0825, -1.7784)  μ_L=(-0.0092, -0.0177, +0.0148)  μ=(+1.2300, +2.0648, -1.7637)
  shell 1 (Cr): Tr N=4.3743  μ_S=(+1.2816, +2.1535, -1.8389)  μ_L=(-0.0072, -0.0125, +0.0111)  μ=(+1.2744, +2.1410, -1.8278)
  shell 2 (Cr): Tr N=4.3327  μ_S=(+1.2392, +2.0825, -1.7784)  μ_L=(-0.0092, -0.0177, +0.0148)  μ=(+1.2300, +2.0648, -1.7637)
  shell 3 (Cr): Tr N=4.3778  μ_S=(+1.2813, +2.1530, -1.8385)  μ_L=(-0.0081, -0.0132, +0.0101)  μ=(+1.2732, +2.1398, -1.8284)
  shell 4 (Cr): Tr N=4.3743  μ_S=(+1.2816, +2.1535, -1.8389)  μ_L=(-0.0072, -0.0125, +0.0111)  μ=(+1.2744, +2.1410, -1.8278)
  (the other shells' lines are left out)



Our DFT code, high-frequency dielectric tensor by linear response in HSE06, polymorph F2, and the hybrid's share of exact exchange
  3.422   -0.164    0.363
 -0.164    3.615    0.211
  0.363    0.211    3.434
3 / trace = 3 / 10.471 = 0.287
Our DFT code warned that the k-mesh looks too coarse for this response.

On the structure relaxed in r2SCAN+EpsX+D4, polymorph F2 (52 atoms, P-1, 20.66 Å³ an atom). The gaps are between the points of a coarse k-mesh, and so are upper limits
method and order              E (eV)        gap (eV)  net moment (μB)  moments (μB)
r2SCAN+EpsX+D4, lowest order  -83548.45736  4.486     36.0             Cr |m| 2.36 to 2.75
HSE06+D4, lowest order        -83379.17434  2.719     36.0             Cr |m| 2.33 to 2.73

The lowest order's own cell after that relaxation, and its moments over 0.3 μB, polymorph F2
a =   8.5816   0.0073  -0.0043  (Å; length 8.582)
b =   3.5410  10.9041  -0.0206  (Å; length 11.465)
c =   1.5013   1.4095  11.4806  (Å; length 11.664)
element  fractional position   moment (μB)
Cr       0.8287 0.2747 0.6021  +2.36
Cr       0.3428 0.4415 0.2758  +2.75
Cr       0.1717 0.7257 0.3976  +2.36
Cr       0.1710 0.3838 0.0498  +2.75
Cr       0.6576 0.5589 0.7239  +2.75
Cr       0.8294 0.6167 0.9500  +2.75
Cr       0.3151 0.7768 0.6010  +2.36
Cr       0.8346 0.9422 0.2673  +2.36
Cr       0.6854 0.2236 0.3988  +2.36
Cr       0.6791 0.8945 0.0687  +2.37
Cr       0.1658 0.0583 0.7324  +2.36
Cr       0.3213 0.1060 0.9311  +2.37

Starting structure, polymorph F3-1, as r²SCAN+rVV10 relaxed it
atoms  volume (Å³ an atom)
26     20.682

Our DFT code, linear response in r²SCAN+U, polymorph F3-1, in a first state, with U in = Cr 4.0 eV, cell repeated 2×1×1
Crystal: 52 atoms, lattice volume = 1075.439 Å³
Cr (atom 20 and its equivalents): n₀ = 4.3336, χ₀ = -0.2749 eV⁻¹, χ = -0.1398 eV⁻¹, U = 3.512 eV
Cr (atom 21 and its equivalents): n₀ = 4.3395, χ₀ = -0.2756 eV⁻¹, χ = -0.1398 eV⁻¹, U = 3.523 eV
Cr (atom 22 and its equivalents): n₀ = 4.3338, χ₀ = -0.2748 eV⁻¹, χ = -0.1398 eV⁻¹, U = 3.512 eV
Cr (atom 23 and its equivalents): n₀ = 4.3873, χ₀ = -0.2888 eV⁻¹, χ = -0.1426 eV⁻¹, U = 3.549 eV
Cr (atom 24 and its equivalents): n₀ = 4.3396, χ₀ = -0.2755 eV⁻¹, χ = -0.1398 eV⁻¹, U = 3.523 eV
Cr (atom 25 and its equivalents): n₀ = 4.3873, χ₀ = -0.2888 eV⁻¹, χ = -0.1426 eV⁻¹, U = 3.549 eV

Our DFT code, linear response in r²SCAN+U, polymorph F3-1, in the lowest state of the search below, with U in = Cr 3.53 eV, cell repeated 2×1×1
Crystal: 52 atoms, lattice volume = 1075.439 Å³
Cr (atom 20 and its equivalents): n₀ = 4.3479, χ₀ = -0.2794 eV⁻¹, χ = -0.1412 eV⁻¹, U = 3.502 eV
Cr (atom 21 and its equivalents): n₀ = 4.3537, χ₀ = -0.2801 eV⁻¹, χ = -0.1412 eV⁻¹, U = 3.513 eV
Cr (atom 22 and its equivalents): n₀ = 4.3480, χ₀ = -0.2794 eV⁻¹, χ = -0.1412 eV⁻¹, U = 3.502 eV
Cr (atom 23 and its equivalents): n₀ = 4.4001, χ₀ = -0.2931 eV⁻¹, χ = -0.1440 eV⁻¹, U = 3.533 eV
Cr (atom 24 and its equivalents): n₀ = 4.3538, χ₀ = -0.2801 eV⁻¹, χ = -0.1411 eV⁻¹, U = 3.513 eV
Cr (atom 25 and its equivalents): n₀ = 4.4001, χ₀ = -0.2931 eV⁻¹, χ = -0.1440 eV⁻¹, U = 3.533 eV

U by element, polymorph F3-1. The U used comes from the state before the last search, as the mean over that element's sites, and the last column is how far it moves when recalculated in that search's lowest state
element  U used (eV)  from             change (eV)
Cr       3.53         linear response  -0.01

Occupation-matrix control in r²SCAN+U, polymorph F3-1, Cr with 3 electrons: 12 of 12 starts converged, and the lowest 10 end within 1 meV an ion of each other
above lowest (eV an ion)  gap (eV)  moments (μB)
0.0000                    1.57      Cr |m| 2.39 to 2.81

Our DFT code, U-ramping in r²SCAN+U, polymorph F3-1 (some columns)
ramp step   1: up U = 0.0000 eV  F+E_penalty+E_count = -41784.79591889 eV  (n_scf = 21, accepted)
ramp step   2: up U = 0.2500 eV  F+E_penalty+E_count = -41783.92796276 eV  (n_scf = 12, accepted)
ramp step   3: up U = 0.5000 eV  F+E_penalty+E_count = -41783.06563374 eV  (n_scf = 12, accepted)
ramp step   4: up U = 1.0000 eV  F+E_penalty+E_count = -41781.35755741 eV  (n_scf = 12, accepted)
ramp step   5: up U = 1.5000 eV  F+E_penalty+E_count = -41779.67118782 eV  (n_scf = 12, accepted)
ramp step   6: up U = 2.2500 eV  F+E_penalty+E_count = -41777.18153323 eV  (n_scf = 14, accepted)
ramp step   7: up U = 3.0000 eV  F+E_penalty+E_count = -41774.73898803 eV  (n_scf = 15, accepted)
ramp step   8: up U = 3.5300 eV  F+E_penalty+E_count = -41773.04101744 eV  (n_scf = 14, accepted)

The routes to the ground state at that U, polymorph F3-1. Each is named for its start, which the run is free to leave. The fillings tried have the nominal charge's count of electrons, or one within an electron of it. Where none of them beat the state that the search began with, an element's lowest filling is that state's
route                          E (eV)        gap (eV)  moments (μB)
lowest of all                  -41773.04102  1.565     Cr +2.40,+2.39,+2.40,+2.81,+2.39,+2.81
each element's lowest filling  -41773.04102  1.566     Cr +2.40,+2.39,+2.40,+2.81,+2.39,+2.81
Our code's search              -41773.04102  1.565     Cr +2.40,+2.39,+2.40,+2.81,+2.39,+2.81
U-ramping                      -41773.04102  1.565     Cr +2.40,+2.39,+2.40,+2.81,+2.39,+2.81

Unlike fillings after relaxation of the cell and atoms in r²SCAN+U+D4, polymorph F3-1. The spin orders are calculated on filling 1
state      atoms  volume (Å³ an atom)  space group  E (eV)        gap (eV)  moments (μB)
filling 1  26     21.315               P-1          -41775.45665  1.47      Cr +2.43,+2.43,+2.43,+2.85,+2.43,+2.85
filling 2  26     21.182               P-1          -41770.63121  1.935     Cr +0.83,+2.43,+0.83,+0.97,+2.43,+0.97

The same in HSE06+D4, polymorph F3-1
state      E (eV)        gap (eV)  moments (μB)
filling 1  -41689.42537  2.642     Cr +2.38,+2.38,+2.38,+2.77,+2.38,+2.77
filling 2  -41685.25475  2.728     Cr +0.81,+2.38,+0.81,+0.93,+2.38,+0.93

The primitive cell to which the supercells and wavevectors below refer, and its spins, polymorph F3-1
a =   5.9098   0.0130  -0.0035  (Å; length 5.910)
b =   2.9144   7.5674   0.0248  (Å; length 8.109)
c =   0.5342   1.8495  12.4087  (Å; length 12.557)
element  fractional position   moment (μB)
Cr       0.4714 0.0786 0.1066  +2.44
Cr       0.1069 0.7470 0.7792  +2.43
Cr       0.5995 0.8479 0.8774  +2.44
Cr       0.2557 0.5212 0.5506  +2.85
Cr       0.9641 0.1795 0.2048  +2.43
Cr       0.8153 0.4052 0.4334  +2.85

Collinear spin orders in r²SCAN+U, polymorph F3-1: the lowest 14 of 53, each against parallel spins in its own supercell (rows of the matrix on the primitive cell)
supercell    spins         above parallel (meV a primitive cell)  gap (eV)
100/011/002  uuuuuudddddd  1.524                                  1.46
100/020/001  uuuuuudddddd  11.288                                 1.48
100/010/001  udduuu        24.060                                 1.47
100/020/001  uddduuduuudd  25.474                                 1.50
100/010/001  uuudud        26.646                                 1.45
101/011/002  ududddduduuu  34.241                                 1.54
100/010/001  uddduu        36.279                                 1.53
100/020/001  uuududdddudu  36.410                                 1.49
110/020/001  uududddduduu  37.077                                 1.52
101/010/002  uududddduduu  37.406                                 1.53
100/020/001  uuduuudduddd  42.015                                 1.48
101/010/002  ududddduduuu  43.557                                 1.57
110/020/001  ududddduduuu  43.758                                 1.52
101/011/002  uududddduduu  46.649                                 1.51

The order that is called the lowest from here on, polymorph F3-1
uuuuuu in 100/010/001

Heisenberg fit, E = −Σ J s·s′ over pairs of unit spins within 7.0 Å, polymorph F3-1: 53 orders, rms energy 76.955 meV, rms miss of an order that is left out 0.653 meV
pair   distance (Å)  pairs a cell  J (meV)         error (meV)
Cr–Cr  3.07–3.07     2             14.549          0.038
Cr–Cr  3.43–3.43     1             6.502           0.071
Cr–Cr  3.51–3.51     1             5.330           0.067
Cr–Cr  3.55–3.55     2             5.109           0.035
Cr–Cr  3.58–3.58     1             4.585           0.070
Cr–Cr  3.61–3.61     2             4.534           0.038
Cr–Cr  5.75–5.75     2             0.168           0.038
Cr–Cr  5.79–5.79     2             0.911           0.039
Cr–Cr  5.91–5.91     6             0.304           0.011
Cr–Cr  6.00–6.00     2             0.251           0.038
Cr–Cr  6.02–6.04     4             0.024           0.025
Cr–Cr  6.09–6.10     4             0.145           0.025
Cr–Cr  6.11–6.11     2             0.161           0.035
Cr–Cr  6.16–6.16     2             0.182           0.035
Cr–Cr  6.62–6.62     1             0.060           0.066
Cr–Cr  6.70–6.70     1             -0.060          0.071
Cr–Cr  6.72–6.74     4             0.058           0.029
Cr–Cr  6.76–6.76     2             0.032           0.035
Cr–Cr  6.80–6.81     3             -0.086          0.041
Cr–Cr  6.83–6.83     2             0.014           0.034
Cr–Cr  6.88–6.88     1             not determined
Cr–Cr  6.92–6.92     2             -0.022          0.037
Cr–Cr  6.95–6.95     1             not determined
Cr–Cr  6.98–6.99     4             -0.015          0.034




Classical Monte Carlo on the fitted couplings, without anisotropy, polymorph F3-1. Those that aren't determined keep the damped fit's own values. The order parameter m is the root of the spins' share in their strongest wavevector, and the other columns are the largest cell's. χ is from the net moment's mean square with nothing subtracted, so in a cell with a net moment it grows with the cell
T (K)  m, 288 spins  m, 1152 spins  m, 4320 spins  C (k_B a spin)  χ (μB/T a spin)  net moment / saturation  wavevector
11.1   0.898         0.887          0.880          0.90            448              0.880                    0 0 0
14.7   0.865         0.846          0.839          1.04            306              0.838                    0 0 0
19.5   0.806         0.785          0.782          1.02            201              0.782                    0 0 0
24.1   0.752         0.728          0.712          1.13            135              0.712                    0 0 0
31.9   0.635         0.585          0.571          1.23            65.2             0.570                    0 0 0
42.4   0.421         0.290          0.181          1.30            2.52             0.119                    0 0.1 0
52.4   0.325         0.193          0.113          0.99            0.437            0.056                    0 0.1 0.833
69.5   0.282         0.159          0.089          0.51            0.124            0.034                    0 0.2 0.833
86     0.267         0.148          0.082          0.45            0.0574           0.026                    0 0 0.333

Peaks in that Monte Carlo, polymorph F3-1
spins  peak of m's variance (K)  maximum of smoothed C (K)  its height (k_B a spin)
288    39.07                     36.8                       1.58
1152   37.36                     36.8                       1.73
4320   36.55                     39.5                       1.48
peak of m's variance for 8 sets of couplings drawn from the fit's errors, each cooled through half as many temperatures, 288 spins (K): 38.18, 38.38, 39.84, 39.29, 39.47, 38.29, 38.17, 37.74
their standard deviation (K): 0.75
m at the lowest temperature (2 K), from the smallest cell to the largest: 0.982, 0.980, 0.980
the largest cell's strongest wavevector at the 45 temperatures below the peak: 0 0 0 at 45
its highest m there: 0.980

The lowest order after its own relaxation in r²SCAN+U+D4, polymorph F3-1
state         atoms  volume (Å³ an atom)  space group  E (eV)        gap (eV)  moments (μB)
lowest order  26     21.315               P-1          -41775.45665  1.47      Cr +2.43,+2.43,+2.43,+2.85,+2.43,+2.85


Our DFT code, the lowest of the runs with spin–orbit coupling, polymorph F3-1. Fully relativistic potentials give this energy a zero of its own.
  R²SCAN+U gives a shell that isn't half full too little orbital moment, in an f shell by several times, so its orbital and total
  moments here are unreliable
Magnetization: |M| = 17.9952 μB,  M = (-2.8613, -17.0916, +4.8495) μB
E sigma→0 (E₀):  -41761.283830 eV
--- Hubbard shell moments (per corrected site; Tr N in electrons; μ in μ_B) ---
  shell 0 (Cr): Tr N=4.3277  μ_S=(-0.4785, -2.8593, +0.8112)  μ_L=(+0.0041, +0.0232, -0.0058)  μ=(-0.4743, -2.8361, +0.8054)
  shell 1 (Cr): Tr N=4.3331  μ_S=(-0.4792, -2.8616, +0.8120)  μ_L=(+0.0043, +0.0231, -0.0059)  μ=(-0.4749, -2.8385, +0.8061)
  shell 2 (Cr): Tr N=4.3276  μ_S=(-0.4785, -2.8594, +0.8112)  μ_L=(+0.0041, +0.0232, -0.0058)  μ=(-0.4743, -2.8361, +0.8054)
  shell 3 (Cr): Tr N=4.3778  μ_S=(-0.4939, -2.9499, +0.8371)  μ_L=(+0.0026, +0.0179, -0.0045)  μ=(-0.4913, -2.9320, +0.8326)
  shell 4 (Cr): Tr N=4.3331  μ_S=(-0.4793, -2.8616, +0.8120)  μ_L=(+0.0043, +0.0231, -0.0059)  μ=(-0.4749, -2.8385, +0.8061)
  (the other shells' lines are left out)



Our DFT code, high-frequency dielectric tensor by linear response in HSE06, polymorph F3-1, and the hybrid's share of exact exchange
  3.736   -0.067   -0.040
 -0.067    3.167    0.357
 -0.040    0.357    3.443
3 / trace = 3 / 10.345 = 0.29
Our DFT code warned that the k-mesh looks too coarse for this response.

On the structure relaxed in r2SCAN+EpsX+D4, polymorph F3-1 (26 atoms, P-1, 20.763 Å³ an atom). The gaps are between the points of a coarse k-mesh, and so are upper limits
method and order              E (eV)        gap (eV)  net moment (μB)  moments (μB)
r2SCAN+EpsX+D4, lowest order  -41774.09434  4.538     18.0             Cr +2.37,+2.36,+2.37,+2.75,+2.36,+2.75
HSE06+D4, lowest order        -41689.57394  2.73      18.0             Cr +2.34,+2.33,+2.34,+2.73,+2.33,+2.73

The lowest order's own cell after that relaxation, and its moments over 0.3 μB, polymorph F3-1
a =   5.8494   0.0103  -0.0026  (Å; length 5.849)
b =   2.8813   7.5108   0.0056  (Å; length 8.044)
c =   0.5297   1.8040  12.2974  (Å; length 12.440)
element  fractional position   moment (μB)
Cr       0.4709 0.0782 0.1071  +2.37
Cr       0.1058 0.7478 0.7790  +2.36
Cr       0.6001 0.8482 0.8769  +2.37
Cr       0.2557 0.5214 0.5505  +2.75
Cr       0.9651 0.1786 0.2050  +2.36
Cr       0.8152 0.4051 0.4335  +2.75

Starting structure, polymorph F2 (state F3-2), as r²SCAN+rVV10 relaxed it
atoms  volume (Å³ an atom)
52     20.608

Our DFT code, linear response in r²SCAN+U, polymorph F2, in a first state, with U in = Cr 4.0 eV, cell repeated 1×1×1
Crystal: 52 atoms, lattice volume = 1071.604 Å³
Cr (atom 40 and its equivalents): n₀ = 4.3397, χ₀ = -0.2741 eV⁻¹, χ = -0.1395 eV⁻¹, U = 3.519 eV
Cr (atom 41 and its equivalents): n₀ = 4.3365, χ₀ = -0.2748 eV⁻¹, χ = -0.1398 eV⁻¹, U = 3.515 eV
Cr (atom 42 and its equivalents): n₀ = 4.3400, χ₀ = -0.2750 eV⁻¹, χ = -0.1398 eV⁻¹, U = 3.514 eV
Cr (atom 43 and its equivalents): n₀ = 4.3365, χ₀ = -0.2738 eV⁻¹, χ = -0.1394 eV⁻¹, U = 3.518 eV
Cr (atom 44 and its equivalents): n₀ = 4.3842, χ₀ = -0.2898 eV⁻¹, χ = -0.1428 eV⁻¹, U = 3.554 eV
Cr (atom 45 and its equivalents): n₀ = 4.3881, χ₀ = -0.2886 eV⁻¹, χ = -0.1426 eV⁻¹, U = 3.546 eV
Cr (atom 46 and its equivalents): n₀ = 4.3401, χ₀ = -0.2750 eV⁻¹, χ = -0.1398 eV⁻¹, U = 3.514 eV
Cr (atom 47 and its equivalents): n₀ = 4.3842, χ₀ = -0.2898 eV⁻¹, χ = -0.1428 eV⁻¹, U = 3.554 eV
(the other sites' lines are left out, though they count in each element's mean)

Our DFT code, linear response in r²SCAN+U, polymorph F2, in the lowest state of the search below, with U in = Cr 3.53 eV, cell repeated 1×1×1
Crystal: 52 atoms, lattice volume = 1071.604 Å³
Cr (atom 40 and its equivalents): n₀ = 4.3539, χ₀ = -0.2787 eV⁻¹, χ = -0.1409 eV⁻¹, U = 3.510 eV
Cr (atom 41 and its equivalents): n₀ = 4.3507, χ₀ = -0.2793 eV⁻¹, χ = -0.1411 eV⁻¹, U = 3.505 eV
Cr (atom 42 and its equivalents): n₀ = 4.3543, χ₀ = -0.2796 eV⁻¹, χ = -0.1412 eV⁻¹, U = 3.504 eV
Cr (atom 43 and its equivalents): n₀ = 4.3505, χ₀ = -0.2784 eV⁻¹, χ = -0.1408 eV⁻¹, U = 3.508 eV
Cr (atom 44 and its equivalents): n₀ = 4.3970, χ₀ = -0.2941 eV⁻¹, χ = -0.1441 eV⁻¹, U = 3.539 eV
Cr (atom 45 and its equivalents): n₀ = 4.4010, χ₀ = -0.2930 eV⁻¹, χ = -0.1440 eV⁻¹, U = 3.531 eV
Cr (atom 46 and its equivalents): n₀ = 4.3544, χ₀ = -0.2796 eV⁻¹, χ = -0.1412 eV⁻¹, U = 3.504 eV
Cr (atom 47 and its equivalents): n₀ = 4.3970, χ₀ = -0.2941 eV⁻¹, χ = -0.1441 eV⁻¹, U = 3.538 eV
(the other sites' lines are left out, though they count in each element's mean)

U by element, polymorph F2. The U used comes from the state before the last search, as the mean over that element's sites, and the last column is how far it moves when recalculated in that search's lowest state
element  U used (eV)  from             change (eV)
Cr       3.53         linear response  -0.01

Occupation-matrix control in r²SCAN+U, polymorph F2, Cr with 3 electrons: 12 of 12 starts converged, and the lowest 10 end within 1 meV an ion of each other
above lowest (eV an ion)  gap (eV)  moments (μB)
0.0000                    1.50      Cr |m| 2.39 to 2.81

Our DFT code, U-ramping in r²SCAN+U, polymorph F2 (some columns)
ramp step   1: up U = 0.0000 eV  F+E_penalty+E_count = -83569.55547714 eV  (n_scf = 21, accepted)
ramp step   2: up U = 0.2500 eV  F+E_penalty+E_count = -83567.81988350 eV  (n_scf = 12, accepted)
ramp step   3: up U = 0.5000 eV  F+E_penalty+E_count = -83566.09554405 eV  (n_scf = 12, accepted)
ramp step   4: up U = 1.0000 eV  F+E_penalty+E_count = -83562.68003729 eV  (n_scf = 13, accepted)
ramp step   5: up U = 1.5000 eV  F+E_penalty+E_count = -83559.30796585 eV  (n_scf = 14, accepted)
ramp step   6: up U = 2.2500 eV  F+E_penalty+E_count = -83554.32971635 eV  (n_scf = 15, accepted)
ramp step   7: up U = 3.0000 eV  F+E_penalty+E_count = -83549.44577015 eV  (n_scf = 15, accepted)
ramp step   8: up U = 3.5300 eV  F+E_penalty+E_count = -83546.05069578 eV  (n_scf = 15, accepted)

The routes to the ground state at that U, polymorph F2. Each is named for its start, which the run is free to leave. The fillings tried have the nominal charge's count of electrons, or one within an electron of it. Where none of them beat the state that the search began with, an element's lowest filling is that state's
route                          E (eV)        gap (eV)  moments (μB)
lowest of all                  -83546.0507   1.495     Cr |m| 2.39 to 2.81
each element's lowest filling  -83546.05069  1.496     Cr |m| 2.39 to 2.81
Our code's search              -83546.05069  1.495     Cr |m| 2.39 to 2.81
U-ramping                      -83546.0507   1.495     Cr |m| 2.39 to 2.81

Unlike fillings after relaxation of the cell and atoms in r²SCAN+U+D4, polymorph F2. The spin orders are calculated on filling 1
state      atoms  volume (Å³ an atom)  space group  E (eV)        gap (eV)  moments (μB)
filling 1  52     21.22                P-1          -83550.90794  1.404     Cr |m| 2.43 to 2.85
filling 2  52     21.052               P-1          -83538.81656  1.803     Cr |m| 0.78 to 2.84

The same in HSE06+D4, polymorph F2
state      E (eV)        gap (eV)  moments (μB)
filling 1  -83378.86934  2.625     Cr |m| 2.38 to 2.77
filling 2  -83368.42952  2.673     Cr |m| 0.77 to 2.76

The primitive cell to which the supercells and wavevectors below refer, and its spins, polymorph F2
a =   8.6743  -0.0015   0.0105  (Å; length 8.674)
b =   3.5273  10.9856   0.0028  (Å; length 11.538)
c =   1.5180   1.4805  11.5804  (Å; length 11.773)
element  fractional position   moment (μB)
Cr       0.2914 0.7638 0.0935  +2.43
Cr       0.8116 0.9295 0.7597  +2.43
Cr       0.1474 0.7125 0.8897  +2.43
Cr       0.6555 0.8816 0.5603  +2.44
Cr       0.6342 0.5457 0.2158  +2.85
Cr       0.8061 0.6032 0.4421  +2.85
Cr       0.8056 0.2618 0.0943  +2.43
Cr       0.3188 0.4286 0.7681  +2.85
Cr       0.6617 0.2105 0.8905  +2.43
Cr       0.1471 0.3709 0.5418  +2.85
Cr       0.1415 0.0447 0.2243  +2.43
Cr       0.2977 0.0925 0.4237  +2.44

Collinear spin orders in r²SCAN+U, polymorph F2: the lowest 14 of 26, each against parallel spins in its own supercell (rows of the matrix on the primitive cell)
supercell    spins         above parallel (meV a primitive cell)  gap (eV)
100/010/001  uuuuuudddddd  63.573                                 1.52
100/010/001  udududuuuddd  72.683                                 1.43
100/010/001  ududddduduuu  74.508                                 1.52
100/010/001  uuuuuududddd  78.858                                 1.51
100/010/001  uuudddduduuu  99.875                                 1.53
100/010/001  uduuddddduuu  119.660                                1.51
100/010/001  ududdududduu  126.858                                1.52
100/010/001  udduuuuddduu  128.990                                1.52
100/010/001  uuduuuuddddd  130.923                                1.52
100/010/001  uuudduduuddd  141.835                                1.52
100/010/001  uududddduduu  143.815                                1.42
100/010/001  uduuuududdud  144.362                                1.64
100/010/001  ududduuduudd  145.311                                1.43
100/010/001  uuududdddudu  147.906                                1.65

The order that is called the lowest from here on, polymorph F2
uuuuuuuuuuuu in 100/010/001

Heisenberg fit, E = −Σ J s·s′ over pairs of unit spins within 7.0 Å, polymorph F2: 26 orders, rms energy 158.522 meV, rms miss of an order that is left out 3.552 meV
pair   distance (Å)  pairs a cell  J (meV)         error (meV)
Cr–Cr  3.06–3.06     4             15.175          0.165
Cr–Cr  3.46–3.56     9             6.160           0.097
Cr–Cr  3.60–3.69     5             4.053           0.139
Cr–Cr  5.72–5.82     10            0.400           0.095
Cr–Cr  5.86–5.93     10            0.322           0.084
Cr–Cr  5.99–6.06     14            0.169           0.102
Cr–Cr  6.09–6.15     14            0.095           0.099
Cr–Cr  6.63–6.73     14            0.075           0.094
Cr–Cr  6.74–6.82     11            -0.009          0.107
Cr–Cr  6.84–6.92     12            -0.368          0.117
Cr–Cr  6.96–6.97     3             not determined

Our DFT code, HSE06, polymorph F2, the lowest order, run in supercell 100/010/001
Crystal: 52 atoms, lattice volume = 1103.427 Å³
Magnetization: 36.0000 μB (244.0000 up, 208.0000 down)
Absolute magnetization: 39.8630 μB (∫|ρ↑−ρ↓|, with the PAW one-centre terms)
E sigma→0 (E₀):  -83368.286376 eV

Our DFT code, HSE06, polymorph F2, a rival (uuuuuudddddd in 100/010/001), run in supercell 100/010/001
Crystal: 52 atoms, lattice volume = 1103.427 Å³
Magnetization: 0.0000 μB (226.0000 up, 226.0000 down)
Absolute magnetization: 39.7415 μB (∫|ρ↑−ρ↓|, with the PAW one-centre terms)
E sigma→0 (E₀):  -83368.249790 eV

That rival above the lowest order, polymorph F2. It is the closest among the orders that fit one supercell with the lowest, kept their moments before the hybrid and differ from it in the fitted pairs' alignments. The hybrid's difference is rounded to a hundredth of a meV
functional  meV a primitive cell
r²SCAN+U    63.573
HSE06       36.590

Classical Monte Carlo on the fitted couplings, without anisotropy, polymorph F2. Those that aren't determined keep the damped fit's own values. The order parameter m is the root of the spins' share in their strongest wavevector, and the other columns are the largest cell's. χ is from the net moment's mean square with nothing subtracted, so in a cell with a net moment it grows with the cell
T (K)  m, 384 spins  m, 1152 spins  m, 3456 spins  C (k_B a spin)  χ (μB/T a spin)  net moment / saturation  wavevector
11.2   0.897         0.885          0.877          0.97            349              0.877                    0 0 0
14.9   0.856         0.842          0.832          1.11            237              0.831                    0 0 0
19.8   0.804         0.781          0.771          1.33            153              0.770                    0 0 0
24.5   0.746         0.720          0.704          1.12            103              0.703                    0 0 0
32.5   0.615         0.575          0.552          1.37            47.8             0.550                    0 0 0
43.1   0.361         0.255          0.165          1.34            1.37             0.101                    0.125 0.167 0.833
53.4   0.311         0.202          0.127          0.90            0.304            0.052                    0.125 0.167 0.833
70.8   0.295         0.181          0.110          0.53            0.102            0.034                    0.125 0.167 0.833
87.5   0.291         0.177          0.107          0.44            0.0608           0.030                    0 0 0.167

Peaks in that Monte Carlo, polymorph F2
spins  peak of m's variance (K)  maximum of smoothed C (K)  its height (k_B a spin)
384    37.87                     40.2                       1.55
1152   37.37                     37.5                       1.46
3456   36.98                     37.5                       1.70
peak of m's variance for 8 sets of couplings drawn from the fit's errors, each cooled through half as many temperatures, 384 spins (K): 39.48, 25.28, 39.14, 39.49, 38.92, 38.32, 10.91, 38.52
their standard deviation (K): 10.41
m at the lowest temperature (2 K), from the smallest cell to the largest: 0.982, 0.981, 0.979
the largest cell's strongest wavevector at the 44 temperatures below the peak: 0 0 0 at 44
its highest m there: 0.979

The lowest order after its own relaxation in r²SCAN+U+D4, polymorph F2
state         atoms  volume (Å³ an atom)  space group  E (eV)        gap (eV)  moments (μB)
lowest order  52     21.22                P-1          -83550.90794  1.404     Cr |m| 2.43 to 2.85

